# A shear to the peak of the stress for F1-1: K2Ti3Al4SN8

Its self-consistent runs, the preliminary ones and those for corrections included. Energies and band edges depend on the cutoff and k-points, and different programs and functionals share no zero
| Program | Functional | Cutoff (eV) | Cell | Å³/atom | k-points | Energy (eV) | Pressure (GPa) | Largest force (eV/Å) |
| --- | --- | --- | --- | --- | --- | --- | --- | --- |
| Our DFT code | r2scan+rvv10 | 500 | K4Al8Ti6N16S2 | 13.773 | 32 | −33526.10749 | 0.002 | 0.0040 |
| Our DFT code | r2scan+rvv10 | 500 | K4Al8Ti6N16S2 | 13.773 | 73 | −33526.10526 | 0.003 | 0.0133 |
| Our DFT code | r2scan+rvv10 | 500 | K4Al8Ti6N16S2 | 13.773 | 48 | −33526.10216 | −0.016 | 0.0016 |
| Our DFT code | r2scan+rvv10 | 500 | K4Al8Ti6N16S2 | 13.911 | 48 | −33526.05980 | −1.326 | 0.0007 |
| Our DFT code | r2scan+rvv10 | 500 | K4Al8Ti6N16S2 | 13.911 | 48 | −33526.06257 | −1.274 | 0.0009 |
| Our DFT code | r2scan+rvv10 | 500 | K4Al8Ti6N16S2 | 13.911 | 48 | −33526.07818 | −0.701 | 0.0013 |
| Our DFT code | r2scan+rvv10 | 500 | K4Al8Ti6N16S2 | 13.771 | 48 | −33526.10216 | −0.001 | 0.0011 |
| Our DFT code | r2scan+rvv10 | 500 | K4Al8Ti6N16S2 | 13.763 | 48 | −33526.02769 | −0.091 | 0.0008 |
| Our DFT code | r2scan+rvv10 | 500 | K4Al8Ti6N16S2 | 13.748 | 48 | −33526.02783 | 0.009 | 0.0015 |
| Our DFT code | r2scan+rvv10 | 500 | K4Al8Ti6N16S2 | 13.749 | 48 | −33526.02783 | −0.006 | 0.0016 |
| Our DFT code | r2scan+rvv10 | 500 | K4Al8Ti6N16S2 | 13.749 | 48 | −33526.02783 | −0.002 | 0.0014 |
| Our DFT code | r2scan+rvv10 | 500 | K4Al8Ti6N16S2 | 13.719 | 48 | −33525.91359 | 0.385 | 0.0019 |
| Our DFT code | r2scan+rvv10 | 500 | K4Al8Ti6N16S2 | 13.767 | 48 | −33525.91721 | 0.067 | 0.0010 |
| Our DFT code | r2scan+rvv10 | 500 | K4Al8Ti6N16S2 | 13.784 | 48 | −33525.91786 | −0.001 | 0.0005 |
| Our DFT code | r2scan+rvv10 | 500 | K4Al8Ti6N16S2 | 13.784 | 48 | −33525.91785 | −0.001 | 0.0013 |
